# Phonons of Ba2SiO4 in DFT: Ba12Zr2Ti2Si3Ge3Pb2O36

Calculated with VASP (r²SCAN+rVV10) and phonopy.

## The displacements

| Run | Atom | Displacement (Å) | Energy above the undisplaced cell (meV) | Restoring force over displacement (eV/Å²) | Electronic steps |
| --- | --- | --- | --- | --- | --- |
| 1 | O 1 | 0.0158 0.0122 0.0000 | 1.68 | 7.614 | 10 |
| 2 | O 1 | −0.0158 0.0122 0.0000 | 4.92 | 22.090 | 12 |
| 3 | O 1 | 0.0000 0.0000 0.0200 | 2.39 | 11.054 | 10 |
| 4 | O 17 | 0.0158 0.0122 0.0000 | 2.20 | 7.963 | 10 |
| 5 | O 17 | 0.0000 0.0000 0.0200 | 5.83 | 30.121 | 11 |
| 6 | O 25 | 0.0158 0.0122 0.0000 | 4.61 | 22.043 | 11 |
| 7 | O 25 | 0.0000 0.0000 0.0200 | 1.73 | 5.058 | 10 |
| 8 | Si 33 | 0.0158 0.0122 0.0000 | 9.37 | 47.218 | 10 |
| 9 | Si 33 | 0.0000 0.0000 0.0200 | 7.97 | 41.921 | 12 |
| 10 | Ba 41 | 0.0158 0.0122 0.0000 | 1.54 | 8.127 | 12 |
| 11 | Ba 41 | 0.0000 0.0000 0.0200 | 2.17 | 8.075 | 12 |
| 12 | Ba 49 | 0.0158 0.0122 0.0000 | 1.55 | 6.055 | 12 |
| 13 | Ba 49 | 0.0000 0.0000 0.0200 | 0.77 | 4.290 | 10 |
| 14 | O 1 | −0.0158 −0.0122 0.0000 | 1.48 | 7.345 | 10 |
| 15 | O 1 | 0.0158 −0.0122 0.0000 | 4.35 | 23.517 | 12 |
| 16 | O 1 | 0.0000 0.0000 −0.0200 | 2.19 | 10.997 | 10 |
| 17 | O 17 | −0.0158 −0.0122 0.0000 | 1.13 | 7.898 | 10 |
| 18 | O 17 | 0.0000 0.0000 −0.0200 | 5.68 | 27.512 | 11 |
| 19 | O 25 | −0.0158 −0.0122 0.0000 | 4.65 | 23.456 | 10 |
| 20 | O 25 | 0.0000 0.0000 −0.0200 | 0.30 | 5.133 | 10 |
| 21 | Si 33 | −0.0158 −0.0122 0.0000 | 9.65 | 47.178 | 12 |
| 22 | Si 33 | 0.0000 0.0000 −0.0200 | 9.29 | 44.484 | 12 |
| 23 | Ba 41 | −0.0158 −0.0122 0.0000 | 1.89 | 8.175 | 11 |
| 24 | Ba 41 | 0.0000 0.0000 −0.0200 | 1.06 | 8.049 | 10 |
| 25 | Ba 49 | −0.0158 −0.0122 0.0000 | 1.03 | 6.036 | 11 |
| 26 | Ba 49 | 0.0000 0.0000 −0.0200 | 0.93 | 4.193 | 11 |

## The run that the report quotes

```
DAV:   6    -0.877724713340E+03   -0.36907E-03   -0.11774E-02   816   0.315E-01    0.153E-01
DAV:   7    -0.877724531179E+03    0.18216E-03   -0.35582E-03   736   0.193E-01    0.631E-02
DAV:   8    -0.877724520980E+03    0.10200E-04   -0.22067E-04   760   0.586E-02    0.227E-02
DAV:   9    -0.877724517853E+03    0.31262E-05   -0.94272E-05   696   0.319E-02    0.114E-02
DAV:  10    -0.877724515004E+03    0.28492E-05   -0.52500E-06   456   0.109E-02    0.626E-03
DAV:  11    -0.877724512940E+03    0.20642E-05   -0.37872E-06   416   0.831E-03    0.100E-03
DAV:  12    -0.877724513264E+03   -0.32435E-06   -0.11657E-06   376   0.787E-03
   1 F= -.87772451E+03 E0= -.87772451E+03  d E =-.201090E-18
```

```
  FREE ENERGIE OF THE ION-ELECTRON SYSTEM (eV)
  ---------------------------------------------------
  free  energy   TOTEN  =      -877.72451326 eV

  energy  without entropy=     -877.72451326  energy(sigma->0) =     -877.72451326
 POSITION                                       TOTAL-FORCE (eV/Angst)
 -----------------------------------------------------------------------------------
      1.42368      5.66961      3.57373         0.002614     -0.014246     -0.006584
     -6.07535      5.66961      3.57373         0.012305     -0.017694     -0.007614
     -1.42368      8.55653      6.61106        -0.067591     -0.149259     -0.156637
     -1.42368      2.78268      6.61106        -0.009683     -0.023195      0.000826
     -2.32583      8.76501      1.51866         0.010088      0.013401      0.017504
     -2.32583      2.99117      1.51866         0.008902      0.019046      0.007909
     -5.17320      5.87809      8.66613        -0.010893      0.019798     -0.002622
      2.32583      5.87809      8.66613        -0.008204      0.020131     -0.002531
     -1.42368      5.87809      6.61106        -0.067591      0.149259     -0.156637
      6.07535      5.87809      6.61106        -0.009683      0.023195      0.000826
      1.42368      2.99117      3.57373         0.012305      0.017694     -0.007614
      1.42368      8.76501      3.57373         0.002614      0.014246     -0.006584
      2.32583      2.78268      8.66613        -0.010893     -0.019798     -0.002622
      2.32583      8.55653      8.66613        -0.008204     -0.020131     -0.002531
      5.17320      5.66961      1.51866         0.008902     -0.019046      0.007909
     -2.32583      5.66961      1.51866         0.010088     -0.013401      0.017504
     -1.46860      7.21731      4.35176         0.084871      0.000000     -0.405581
     -1.46860      1.44346      4.35176        -0.031719      0.000000     -0.000266
      1.46860      4.33039      5.83303         0.035796     -0.000883     -0.013170
      1.46860     10.10423      5.83303         0.035796      0.000883     -0.013170
     -5.21811      7.21731      0.74064        -0.032194      0.000000      0.003383
      2.28092      7.21731      0.74064        -0.034824      0.000000      0.001756
      5.21811      4.33039      9.44415         0.033393      0.001701      0.012969
     -2.28092      4.33039      9.44415         0.033393     -0.001701      0.012969
     -0.08994     10.10423      0.88533        -0.004465     -0.001969     -0.031513
     -0.08994      4.33039      0.88533        -0.004465      0.001969     -0.031513
      0.08994      1.44346      9.29946         0.003942      0.000000      0.038664
      0.08994      7.21731      9.29946         0.010335      0.000000      0.046789
      3.65958      4.33039      4.20706        -0.000437     -0.003420      0.031179
     -3.83945      4.33039      4.20706        -0.000437      0.003420      0.031179
     -3.65958      7.21731      5.97773         0.023002      0.000000     -0.128802
      3.83945      7.21731      5.97773         0.003530      0.000000     -0.038995
     -2.03167      7.21731      5.87876        -0.010853      0.000000      0.913647
      5.46736      7.21731      5.89876         0.009697      0.000000      0.032476
      2.03167      4.33039      4.28604        -0.011159     -0.003335     -0.013995
     -5.46736      4.33039      4.28604        -0.011159      0.003335     -0.013995
      1.71785      1.44346      9.37843         0.009724      0.000000     -0.029597
      1.71785      7.21731      9.37843         0.003008      0.000000     -0.029573
     -1.71785     10.10423      0.80636        -0.008408      0.004956      0.015157
     -1.71785      4.33039      0.80636        -0.008408     -0.004956      0.015157
     -3.83290      7.21731      3.12009        -0.035448      0.000000     -0.067526
      3.66613      7.21731      3.12009         0.012777      0.000000     -0.028414
      3.83290      4.33039      7.06470         0.001936     -0.013085      0.029680
     -3.66613      4.33039      7.06470         0.001936      0.013085      0.029680
     -0.08338      7.21731      1.97231         0.025593     -0.000000     -0.001761
     -0.08338      1.44346      1.97231         0.008716      0.000000      0.024892
      0.08338      4.33039      8.21249        -0.019088      0.009756     -0.037389
      0.08338     10.10423      8.21249        -0.019088     -0.009756     -0.037389
     -2.55140      7.21731      9.30204        -0.006575      0.000000     -0.043499
      4.94764      7.21731      9.30204        -0.015917      0.000000      0.001929
      2.55140      4.33039      0.88276         0.015895      0.000523     -0.010028
     -4.94764      4.33039      0.88276         0.015895     -0.000523     -0.010028
      1.19812      1.44346      5.97515        -0.015746      0.000000      0.000063
      1.19812      7.21731      5.97515        -0.017715      0.000000      0.018554
     -1.19812     10.10423      4.20964         0.021898      0.031086      0.012791
     -1.19812      4.33039      4.20964         0.021898     -0.031086      0.012791
 -----------------------------------------------------------------------------------
    total drift:                               -0.000159     -0.000000     -0.000034
```

## Frequencies at the wave vectors that the supercell holds, in THz

(0.500, 0.500, 0.000): 1.86 1.86 1.86 1.86 2.39 2.39 2.39 2.39 2.72 2.72 2.72 2.72 2.98 2.98 2.98 2.98 3.53 3.53 3.53 3.53 3.79 3.79 3.79 3.79 4.33 4.33 4.33 4.33 4.74 4.74 4.74 4.74 5.27 5.27 5.27 5.27 5.39 5.39 5.39 5.39 6.19 6.19 6.19 6.19 7.07 7.07 7.07 7.07 10.59 10.59 10.59 10.59 11.43 11.43 11.43 11.43 14.42 14.42 14.42 14.42 14.77 14.77 14.77 14.77 15.50 15.50 15.50 15.50 24.89 24.89 24.89 24.89 26.16 26.16 26.16 26.16 27.44 27.44 27.44 27.44 28.26 28.26 28.26 28.26

Further known sources of error: the mesh of k-points or wave vectors.
